# A search for the easiest sulfiding for F1-3: KTlV6Ag2Au2O18

Its self-consistent runs, the preliminary ones and those for corrections included. Energies and band edges depend on the cutoff and k-points, and different programs and functionals share no zero
| Program | Functional | Cutoff (eV) | Cell | Å³/atom | k-points | Energy (eV) | Pressure (GPa) | Largest force (eV/Å) |
| --- | --- | --- | --- | --- | --- | --- | --- | --- |
| VASP | r2scan+rvv10 (spin) | 500 | V4Ag4O12 | 12.446 | 9 | −245.12020 |  | 0.6026 |
| VASP | r2scan+rvv10 | 600 | V4Ag4O12 | 12.219 | 6 | −245.32517 | 0.113 | 0.0367 |
| VASP | r2scan+rvv10 | 600 | V4Ag4O12 | 12.219 | 33 | −245.32149 | 0.076 | 0.0368 |
| VASP | r2scan+rvv10 (spin) | 500 | Tl1Au3O6 | 14.588 | 14 | −239.27784 |  | 0.0894 |
| VASP | r2scan+rvv10 | 600 | Tl1Au3O6 | 14.120 | 10 | −239.34087 | −0.021 | 0.0240 |
| VASP | r2scan+rvv10 | 600 | Tl1Au3O6 | 14.120 | 12 | −239.34128 | 0.013 | 0.0030 |
| VASP | r2scan+rvv10 | 600 | Tl1Au3O6 | 14.120 | 46 | −239.34119 | −0.006 | 0.0047 |
| VASP | r2scan+rvv10 (spin) | 500 | K2V6O16 | 13.277 | 9 | −264.77650 |  | 0.9135 |
| VASP | r2scan+rvv10 | 600 | K2V6O16 | 12.805 | 6 | −264.98986 | −0.009 | 0.0389 |
| VASP | r2scan+rvv10 | 600 | K2V6O16 | 12.805 | 26 | −264.98995 | −0.016 | 0.0389 |
| VASP | r2scan+rvv10 (spin) | 500 | K3V5O14 | 14.844 | 8 | −240.78614 |  | 0.8259 |
| VASP | r2scan+rvv10 | 600 | K3V5O14 | 14.301 | 6 | −240.95703 | −0.049 | 0.0113 |
| VASP | r2scan+rvv10 | 600 | K3V5O14 | 14.301 | 16 | −240.95821 | −0.032 | 0.0108 |
| VASP | r2scan+rvv10 (spin) | 500 | V5Tl3O14 | 15.315 | 8 | −367.34995 |  | 0.7893 |
| VASP | r2scan+rvv10 | 600 | V5Tl3O14 | 14.721 | 4 | −367.53461 | 0.025 | 0.0204 |
| VASP | r2scan+rvv10 | 600 | V5Tl3O14 | 14.721 | 16 | −367.53410 | −0.063 | 0.0209 |
| VASP | r2scan+rvv10 (spin) | 500 | V4Ag2O11 | 11.955 | 12 | −200.69829 |  | 0.8824 |
| VASP | r2scan+rvv10 | 600 | V4Ag2O11 | 11.699 | 12 | −200.87329 | −0.044 | 0.0065 |
| VASP | r2scan+rvv10 | 600 | V4Ag2O11 | 11.699 | 51 | −200.87361 | −0.086 | 0.0062 |
| VASP | r2scan+rvv10 (spin) | 500 | V4Ag2O11 | 11.699 | 17 | −200.75972 |  | 0.0136 |
| VASP | r2scan+rvv10 | 500 | V4Ag2O11 | 11.699 | 17 | −200.75972 |  | 0.0140 |
| VASP | r2scan+rvv10 | 600 | V4Ag2O11 | 11.699 | 39 | −200.87349 | −0.094 | 0.0065 |
| VASP | r2scan+rvv10 (spin) | 500 | V6Tl2O16 | 13.567 | 9 | −349.12709 |  | 0.8742 |
| VASP | r2scan+rvv10 | 600 | V6Tl2O16 | 13.100 | 6 | −349.34613 | −0.027 | 0.0093 |
| VASP | r2scan+rvv10 | 600 | V6Tl2O16 | 13.100 | 24 | −349.34712 | −0.021 | 0.0061 |
| VASP | r2scan+rvv10 (spin) | 500 | K2V4Ag2O12 | 14.978 | 9 | −230.82541 |  | 0.5383 |
| VASP | r2scan+rvv10 | 600 | K2V4Ag2O12 | 14.632 | 6 | −231.00873 | −0.020 | 0.0305 |
| VASP | r2scan+rvv10 | 600 | K2V4Ag2O12 | 14.632 | 24 | −231.00840 | −0.026 | 0.0310 |
| VASP | r2scan+rvv10 (spin) | 500 | V4Tl2Ag2O12 | 15.584 | 8 | −315.20590 |  | 0.5841 |
| VASP | r2scan+rvv10 | 600 | V4Tl2Ag2O12 | 15.093 | 6 | −315.42587 | 0.046 | 0.0218 |
| VASP | r2scan+rvv10 | 600 | V4Tl2Ag2O12 | 15.093 | 24 | −315.42715 | 0.036 | 0.0207 |
| VASP | r2scan+rvv10 | 600 | S1H2 | 650.000 | 1 | −14.82476 | −0.001 | 0.0001 |
| VASP | r2scan+rvv10 | 600 | S1H2 | 650.000 | 1 | −14.82476 | −0.001 | 0.0002 |
| VASP | r2scan+rvv10 | 600 | O1H2 | 650.000 | 1 | −15.06425 | −0.002 | 0.0013 |
| VASP | r2scan+rvv10 | 600 | O1H2 | 650.000 | 1 | −15.06427 | −0.002 | 0.0012 |
| VASP | r2scan+rvv10 (spin) | 500 | Ag1Au1 | 17.604 | 24 | −68.32530 |  | 0.0000 |
| VASP | r2scan+rvv10 | 600 | Ag1Au1 | 17.096 | 60 | −68.33997 | −0.061 | 0.0000 |
| VASP | r2scan+rvv10 (spin) | 500 | Ag1Au1 | 17.096 | 120 | −68.32110 |  | 0.0000 |
| VASP | r2scan+rvv10 | 500 | Ag1Au1 | 17.096 | 120 | −68.32110 |  | 0.0000 |
| VASP | r2scan+rvv10 | 600 | Ag1Au1 | 17.096 | 275 | −68.34628 | −0.111 | 0.0000 |
| VASP | r2scan+rvv10 (spin) | 500 | V2O4 | 9.779 | 15 | −70.80992 |  | 0.0001 |
| VASP | r2scan+rvv10 (spin) | 600 | V2O4 | 9.656 | 24 | −70.82915 | 0.282 | 0.0129 |
| VASP | r2scan+rvv10 | 500 | V2O4 | 9.656 | 36 | −70.33132 |  | 0.1466 |
| VASP | r2scan+rvv10 (spin) | 500 | V2O4 | 9.656 | 36 | −70.79242 |  | 0.0370 |
| VASP | r2scan+rvv10 (spin) | 500 | V2O4 | 9.656 | 36 | −70.51815 |  | 0.0458 |
| VASP | r2scan+rvv10 (spin) | 500 | V4O8 | 9.656 | 20 | −141.09201 |  | 0.5440 |
| VASP | r2scan+rvv10 (spin) | 500 | V4O8 | 9.656 | 28 | −141.24445 |  | 0.0790 |
| VASP | r2scan+rvv10 (spin) | 500 | V4O8 | 9.656 | 18 | −141.09711 |  | 0.5009 |
| VASP | r2scan+rvv10 (spin) | 500 | V2O4 | 9.656 | 36 | −70.79461 |  | 0.0437 |
| VASP | r2scan+rvv10 (spin) | 600 | V4O8 | 9.644 | 15 | −141.08276 | 0.132 | 0.0161 |
| VASP | r2scan+rvv10 (spin) | 600 | V2O4 | 9.656 | 90 | −70.82967 | 0.249 | 0.0399 |
| VASP | r2scan+rvv10 (spin) | 600 | V4O8 | 9.644 | 50 | −141.08182 | 0.218 | 0.0178 |
| VASP | r2scan+rvv10 (spin) | 600 | V4O8 | 9.704 | 15 | −141.38358 | 0.291 | 0.0305 |
| VASP | r2scan+rvv10 (spin) | 600 | V4O8 | 9.704 | 30 | −141.38592 | 0.296 | 0.0263 |
| VASP | r2scan+rvv10 (spin) | 500 | Ag4Au4S4 | 19.724 | 9 | −305.44756 |  | 0.0202 |
| VASP | r2scan+rvv10 | 600 | Ag4Au4S4 | 19.751 | 9 | −305.54238 | 0.011 | 0.0029 |
| VASP | r2scan+rvv10 | 600 | Ag4Au4S4 | 19.751 | 40 | −305.53773 | 0.045 | 0.0101 |
| VASP | r2scan+rvv10 | 600 | Ag4Au4S4 | 19.751 | 36 | −305.53745 | 0.050 | 0.0103 |
| VASP | r2scan+rvv10 (spin) | 500 | K8S4O16 | 15.361 | 6 | −247.31934 |  | 0.0981 |
| VASP | r2scan+rvv10 | 600 | K8S4O16 | 14.867 | 5 | −247.46121 | 0.054 | 0.0065 |
| VASP | r2scan+rvv10 | 600 | K8S4O16 | 14.867 | 16 | −247.46129 | 0.021 | 0.0091 |
| VASP | r2scan+rvv10 (spin) | 500 | Tl1V1S2O8 | 13.934 | 8 | −151.15860 |  | 0.3591 |
| VASP | r2scan+rvv10 (spin) | 600 | Tl1V1S2O8 | 13.379 | 5 | −151.25714 | 0.052 | 0.0322 |
| VASP | r2scan+rvv10 | 500 | Tl1V1S2O8 | 13.379 | 8 | −149.50763 |  | 0.3355 |
| VASP | r2scan+rvv10 (spin) | 500 | Tl1V1S2O8 | 13.379 | 8 | −151.19165 |  | 0.0625 |
| VASP | r2scan+rvv10 (spin) | 500 | Tl2V2S4O16 | 13.379 | 12 | −302.37406 |  | 0.0629 |
| VASP | r2scan+rvv10 (spin) | 600 | Tl1V1S2O8 | 13.379 | 20 | −151.25777 | 0.030 | 0.0319 |
| VASP | r2scan+rvv10 (spin) | 500 | Ag4Au3 | 17.611 | 16 | −224.06840 |  | 0.0350 |
| VASP | r2scan+rvv10 | 600 | Ag4Au3 | 17.110 | 21 | −223.78952 | 0.027 | 0.0051 |
| VASP | r2scan+rvv10 (spin) | 500 | Ag4Au3 | 17.110 | 47 | −223.76349 |  | 0.0636 |
| VASP | r2scan+rvv10 | 500 | Ag4Au3 | 17.110 | 47 | −223.76349 |  | 0.0590 |
| VASP | r2scan+rvv10 | 600 | Ag4Au3 | 17.110 | 83 | −223.83519 | −0.192 | 0.0639 |
| VASP | r2scan+rvv10 (spin) | 500 | Ag4Au6 | 17.627 | 8 | −371.96449 |  | 0.0350 |
| VASP | r2scan+rvv10 | 600 | Ag4Au6 | 17.082 | 12 | −372.35796 | 0.126 | 0.0029 |
| VASP | r2scan+rvv10 (spin) | 500 | Ag4Au6 | 17.082 | 28 | −372.26657 |  | 0.0187 |
| VASP | r2scan+rvv10 | 500 | Ag4Au6 | 17.082 | 28 | −372.26657 |  | 0.0211 |
| VASP | r2scan+rvv10 | 600 | Ag4Au6 | 17.082 | 44 | −372.32102 | 0.356 | 0.0327 |
| VASP | r2scan+rvv10 (spin) | 500 | V2O4 | 9.792 | 20 | −70.80802 |  | 0.0071 |
| VASP | r2scan+rvv10 (spin) | 600 | V2O4 | 9.671 | 35 | −70.82908 | −0.099 | 0.0090 |
| VASP | r2scan+rvv10 | 500 | V2O4 | 9.671 | 52 | −70.32612 |  | 0.0053 |
| VASP | r2scan+rvv10 (spin) | 500 | V2O4 | 9.671 | 52 | −70.78714 |  | 0.0175 |
| VASP | r2scan+rvv10 (spin) | 500 | V2O4 | 9.671 | 52 | −70.46719 |  | 0.0710 |
| VASP | r2scan+rvv10 (spin) | 500 | V4O8 | 9.671 | 30 | −141.09728 |  | 0.4043 |
| VASP | r2scan+rvv10 (spin) | 500 | V2O4 | 9.671 | 54 | −70.79001 |  | 0.0583 |
| VASP | r2scan+rvv10 (spin) | 500 | V4O8 | 9.671 | 40 | −141.23201 |  | 0.0450 |
| VASP | r2scan+rvv10 (spin) | 500 | V4O8 | 9.671 | 27 | −141.10812 |  | 0.3626 |
| VASP | r2scan+rvv10 (spin) | 500 | V2O4 | 9.671 | 54 | −70.79463 |  | 0.0489 |
| VASP | r2scan+rvv10 (spin) | 600 | V2O4 | 9.671 | 141 | −70.83120 | −0.152 | 0.0787 |
| VASP | r2scan+rvv10 (spin) | 500 | Ag24S16Au8 | 19.594 | 4 | −976.12256 |  | 0.0351 |
| VASP | r2scan+rvv10 | 600 | Ag24S16Au8 | 19.024 | 4 | −976.76951 | 0.092 | 0.0128 |
| VASP | r2scan+rvv10 | 600 | Ag24S16Au8 | 19.024 | 6 | −976.83373 | 0.028 | 0.0219 |
| VASP | r2scan+rvv10 | 600 | Ag24S16Au8 | 19.024 | 4 | −976.83538 | 0.033 | 0.0199 |
| VASP | r2scan+rvv10 (spin) | 500 | Ag3Au4 | 17.640 | 16 | −254.74252 |  | 0.0457 |
| VASP | r2scan+rvv10 | 600 | Ag3Au4 | 17.136 | 21 | −254.45115 | −0.026 | 0.0045 |
| VASP | r2scan+rvv10 (spin) | 500 | Ag3Au4 | 17.136 | 47 | −254.42826 |  | 0.0562 |
| VASP | r2scan+rvv10 | 500 | Ag3Au4 | 17.136 | 47 | −254.42827 |  | 0.0562 |
| VASP | r2scan+rvv10 | 600 | Ag3Au4 | 17.136 | 83 | −254.48551 | −0.063 | 0.0377 |
| VASP | r2scan+rvv10 (spin) | 500 | Ag8S4 | 20.278 | 11 | −182.53411 |  | 0.0579 |
| VASP | r2scan+rvv10 | 600 | Ag8S4 | 19.368 | 8 | −182.74487 | 0.042 | 0.0104 |
| VASP | r2scan+rvv10 | 600 | Ag8S4 | 19.368 | 32 | −182.75180 | 0.056 | 0.0285 |
| VASP | r2scan+rvv10 (spin) | 500 | V2O4 | 9.738 | 25 | −70.80844 |  | 0.0448 |
| VASP | r2scan+rvv10 (spin) | 600 | V2O4 | 9.658 | 46 | −70.82906 | 0.191 | 0.0169 |
| VASP | r2scan+rvv10 | 500 | V2O4 | 9.658 | 70 | −70.33059 |  | 0.1477 |
| VASP | r2scan+rvv10 (spin) | 500 | V2O4 | 9.658 | 70 | −70.79243 |  | 0.0377 |
| VASP | r2scan+rvv10 (spin) | 500 | V2O4 | 9.658 | 70 | −70.51823 |  | 0.0514 |
| VASP | r2scan+rvv10 (spin) | 500 | V4O8 | 9.658 | 40 | −141.09335 |  | 0.5492 |
| VASP | r2scan+rvv10 (spin) | 500 | V4O8 | 9.658 | 35 | −141.24414 |  | 0.0799 |
| VASP | r2scan+rvv10 (spin) | 500 | V4O8 | 9.658 | 35 | −141.10622 |  | 0.3351 |
| VASP | r2scan+rvv10 (spin) | 600 | V4O8 | 9.715 | 26 | −141.38640 | 0.003 | 0.0091 |
| VASP | r2scan+rvv10 (spin) | 600 | V2O4 | 9.658 | 216 | −70.83079 | 0.137 | 0.0512 |
| VASP | r2scan+rvv10 (spin) | 600 | V4O8 | 9.715 | 65 | −141.38602 | 0.008 | 0.0094 |
